# HSE06 under pressure for EuNbO4: Eu3Nb4CrO16

Its self-consistent runs, the preliminary ones and those for corrections included. Energies and band edges depend on the program, functional, cutoff and k-points. A gap that is reported also takes in k-points off these meshes. Any trial strains, which set the cells' shapes, are among them
| Program | Functional | Cutoff (eV) | Cell | Å³/atom | k-points | Energy (eV) | Band edges on its mesh (eV) | Pressure (GPa) | Largest force (eV/Å) |
| --- | --- | --- | --- | --- | --- | --- | --- | --- | --- |
| Our DFT code | r2scan+rvv10 (spin) | 500 | Eu2Nb2O8 | 12.640 | 84 | −31243.58819 | 10.2564 10.8672 | −0.225 | 0.0012 |
| Our DFT code | r2scan+rvv10 (spin) | 500 | Eu2Nb2O8 | 12.767 | 84 | −31243.57591 | 10.0624 10.6584 | −1.615 | 0.0021 |
| Our DFT code | r2scan+rvv10 (spin) | 500 | Eu2Nb2O8 | 12.767 | 84 | −31243.57251 | 10.0686 10.6517 | −1.808 | 0.0019 |
| Our DFT code | r2scan+rvv10 (spin) | 500 | Eu2Nb2O8 | 12.767 | 84 | −31243.57673 | 10.0684 10.6489 | −1.457 | 0.0020 |
| Our DFT code | r2scan+rvv10 (spin) | 500 | Eu2Nb2O8 | 12.640 | 84 | −31243.58037 | 10.2562 10.8778 | −0.210 | 0.0010 |
| Our DFT code | r2scan+rvv10 (spin) | 500 | Eu2Nb2O8 | 12.390 | 84 | −31243.56445 | 10.6495 11.3012 | 2.739 | 0.0001 |
| Our DFT code | r2scan+rvv10 (spin) | 500 | Eu2Nb2O8 | 12.895 | 84 | −31243.55854 | 9.8795 10.4426 | −2.870 | 0.0009 |
| Our DFT code | r2scan+rvv10 (spin) | 500 | Eu2Nb2O8 | 12.390 | 84 | −31243.56462 | 10.6493 11.3025 | 2.744 | 0.0007 |
| Our DFT code | r2scan+rvv10 (spin) | 500 | Eu2Nb2O8 | 12.895 | 84 | −31243.55844 | 9.8802 10.4414 | −2.885 | 0.0007 |
| Our DFT code | hse06 (spin) | 500 | Eu2Nb2O8 | 12.640 | 16 | −31199.58353 | 9.3105 12.7123 |  |  |
| Our DFT code | r2scan+rvv10 (spin) | 500 | Eu2Nb2O8 | 12.390 | 84 | −31243.56462 | 10.6494 11.3026 |  |  |
| Our DFT code | r2scan+rvv10 (spin) | 500 | Eu2Nb2O8 | 12.640 | 84 | −31243.58819 | 10.2565 10.8673 |  |  |
| Our DFT code | r2scan+rvv10 (spin) | 500 | Eu2Nb2O8 | 12.895 | 84 | −31243.55844 | 9.8803 10.4415 |  |  |
| Our DFT code | hse06 (spin) | 500 | Eu2Nb2O8 | 12.390 | 16 | −31199.54341 | 9.6331 13.1619 |  |  |
| Our DFT code | hse06 (spin) | 500 | Eu2Nb2O8 | 12.640 | 16 | −31199.58567 | 9.3065 12.7109 |  |  |
| Our DFT code | hse06 (spin) | 500 | Eu2Nb2O8 | 12.895 | 16 | −31199.57523 | 8.9886 12.2622 |  |  |
